# Thermal expansion and heat capacity: Fr3Pd5, polymorph S10

Fr3Pd5 is treated as an alloy, with no charges.

Thermal expansion and heat capacity of polymorph S10, from harmonic phonons in PET-MAD
| T (K) | Heat capacity at a fixed cell (J/(K mol of atoms)) | Vibrational entropy (J/(K mol of atoms)) |
| --- | --- | --- |
| 50 | 14.83 | 14.14 |
| 100 | 20.63 | 26.56 |
| 150 | 22.69 | 35.38 |
| 200 | 23.57 | 42.04 |
| 250 | 24.01 | 47.36 |
| 300 | 24.26 | 51.76 |
| 350 | 24.42 | 55.51 |
| 400 | 24.52 | 58.78 |
| 450 | 24.59 | 61.67 |
| 500 | 24.64 | 64.26 |
| 600 | 24.70 | 68.76 |
| 700 | 24.74 | 72.57 |
| 800 | 24.77 | 75.88 |
| 900 | 24.79 | 78.80 |
| 1000 | 24.80 | 81.41 |

Limits and warnings
Polymorph S10's thermal expansion couldn't be calculated. To first order, warming to 300 K would strain it by 1.8% in the mean and 7.0% along one direction, and that theory is used only up to 1.7% and 3%. On the 16×8×8 mesh that gives the expansion, which can miss softer modes between its points, its lowest interpolated branch reaches 0.26i THz, and so soft a branch can make the strains from warming far too large.
With the force constants interpolated between the supercell's own wave vectors, S10 has imaginary modes down to 0.26i THz, which are left out of any sum that meets them. At q = (−1/2, −1/2, 1/2) in the conventional cell's reciprocal axes, interpolation gives 0.26i THz, and a supercell that holds that wave vector gives 0.26i THz. So the potential has a weak instability there, and values that hang on the lowest modes are unsure.
In S10 40% of the rms force at 600 K isn't harmonic, so its values at that temperature and above are rough.
For Fr in S10 43% of the rms force isn't harmonic at 300 K, so that element's motion is rough from there.
Values above room temperature assume that the phase survives. The electrons' heat capacity is left out.

Potential
The potential here is PET-MAD (pet-mad-s v1.6.0), an open one that learned r²SCAN and covers these elements. It has no spin–orbit coupling, and no bar covers that. Fr is given a mass of 223.02, and the heat and damage of radioactive decay are left out.

Wall time and hardware
The relaxation and the phonons at rest, under strain and at each volume, with their tests, in PET-MAD, for S10 (16 atoms in the cell): 384 s on 60 CPU cores, of which the potential used 32.
